# The study of a defect in HSE06 for F2-1: Al2ZnW3O13

Its self-consistent runs, the preliminary ones and those for corrections included. Energies and band edges depend on the cutoff and k-points, and different programs and functionals share no zero. A gap that is reported also takes in k-points off these meshes
| Program | Functional | Cutoff (eV) | Cell | Å³/atom | k-points | Energy (eV) | Band edges on its mesh (eV) | Pressure (GPa) | Largest force (eV/Å) |
| --- | --- | --- | --- | --- | --- | --- | --- | --- | --- |
| Our DFT code | r2scan+rvv10 | 500 | Zn2Al4W6O26 | 11.398 | 14 | −85977.88746 | 6.9357 10.3846 | −0.395 | 0.1770 |
| Our DFT code | r2scan+rvv10 | 500 | Zn2Al4W6O26 | 11.394 | 14 | −85977.89150 | 6.9476 10.4104 | −0.003 | 0.0033 |
| Our DFT code | r2scan+rvv10 | 500 | Zn2Al4W6O26 | 11.394 | 51 | −85977.89151 | 6.9517 10.4099 | −0.003 | 0.0032 |
| Our DFT code | r2scan (the frozen core as stored) | 500 | Zn2Al4W6O26 | 11.394 | 14 | −86006.14272 | 6.9558 10.4203 | 1.048 | 0.0822 |
| Our DFT code | r2scan (the frozen core as stored) | 500 | Zn2Al4W6O26 | 11.394 | 51 | −86006.14273 | 6.9599 10.4198 | 1.048 | 0.0822 |
| Our DFT code | r2scan (the frozen core as stored) | 500 | Zn2Al4W6O26 | 11.394 | 51 | −86006.14273 | 6.9599 10.4198 |  |  |
| Our DFT code | hse06 (the frozen core as stored) | 500 | Zn2Al4W6O26 | 11.394 | 10 | −85872.16027 | 6.1865 10.7354 |  |  |
| Our DFT code | r2scan (the frozen core as stored) | 500 | Zn2Al4W6O26 | 11.394 | 26 | −86006.14266 | 6.9566 10.4223 | 1.048 | 0.0823 |
| VASP | r2scan | 420 | Zn2Al4W6O26 | 11.394 | 26 | −601.81022 |  | −1.178 | 0.1978 |
| VASP | r2scan+rvv10 | 420 | Zn2Al4W6O26 | 11.394 | 26 | −595.14415 |  | −2.239 | 0.2425 |
| Our DFT code | r2scan | 500 | Zn2Al4W6O26 | 11.394 | 14 | −86006.11657 | 6.9618 10.4290 | 1.253 | 0.0640 |
| Our DFT code | r2scan | 500 | Zn2Al4W6O26 | 11.394 | 51 | −86006.11658 | 6.9659 10.4285 | 1.253 | 0.0640 |
| Our DFT code | r2scan | 500 | Zn2Al4W6O26 | 11.394 | 14 | −86006.11657 | 6.9618 10.4290 |  |  |

Its other runs
| Program | Run | Functional | Cutoff or basis | Atoms | k-mesh | Charge | Energy (eV) | Levels round the gap (eV) |
| --- | --- | --- | --- | --- | --- | --- | --- | --- |
| VASP | supercell | pbesol | 300 eV | 114 | one point |  | −972.50772 | 2.394 2.396 5.375 5.388 |
| VASP | supercell | pbesol | 300 eV | 114 | one point | +1 | −982.72399 | 2.456 2.482 5.282 5.396 |
| VASP | supercell | pbesol | 300 eV | 114 | one point | +1 | −982.98496 | 2.457 2.481 5.370 5.409 |
| VASP | supercell | pbesol | 300 eV | 114 | one point | -1 | −972.13633 | 2.461 5.460 5.481 5.511 |
| VASP | supercell | pbesol | 300 eV | 114 | one point | -1 | −972.72488 | 2.691 4.602 5.360 5.407 |
| VASP | supercell | pbesol | 300 eV | 114 | one point | -1 | −972.13703 | 2.461 5.463 5.483 5.511 |
| VASP | supercell | pbesol | 300 eV | 114 | one point | -1 | −972.72148 | 2.694 4.577 5.364 5.409 |
| VASP | supercell | pbesol | 300 eV | 114 | one point | -1 | −972.13483 | 2.462 5.462 5.479 5.508 |
| VASP | supercell | pbesol | 300 eV | 114 | one point |  | −977.61137 | 2.465 5.380 5.418 5.440; 2.454 2.466 5.475 5.487 |
| VASP | supercell | pbesol | 300 eV | 114 | one point |  | −977.66505 | 2.476 4.974 5.401 5.426; 2.467 2.485 5.348 5.424 |
| VASP | supercell | pbesol | 300 eV | 114 | one point |  | −977.61647 | 2.464 5.375 5.409 5.445; 2.455 2.465 5.463 5.482 |
| VASP | supercell | r2scan+rvv10 | 420 eV | 114 | one point |  | −1785.48186 | 1.746 1.753 5.111 5.131 |
| VASP | supercell | r2scan+rvv10 | 420 eV | 114 | one point | +1 | −1791.21478 | 1.817 1.835 5.096 5.146 |
| VASP | supercell | r2scan+rvv10 | 420 eV | 114 | one point | -1 | −1781.67953 | 2.058 3.908 5.100 5.147 |
| VASP | supercell | r2scan+rvv10 | 420 eV | 114 | one point |  | −1786.27177 | 1.827 4.435 5.139 5.167; 1.823 1.835 5.133 5.171 |
| VASP | supercell distorted for a carrier | pbesol | 300 eV | 114 | one point | +1 | −982.40628 | 2.516 2.556 4.322 4.916 |
| VASP | supercell distorted for a carrier | pbesol | 300 eV | 114 | one point | +1 | −982.42108 | 2.480 2.499 4.393 4.982 |
| VASP | supercell distorted for a carrier | pbesol | 300 eV | 114 | one point | +1 | −982.40581 | 2.512 2.557 4.324 4.921 |
| VASP | supercell distorted for a carrier | pbesol | 300 eV | 114 | one point | +1 | −982.45699 | 2.497 2.539 4.526 5.128 |
| VASP | supercell distorted for a carrier | r2scan+rvv10 | 420 eV | 114 | one point | +1 | −1790.56528 | 1.876 1.924 3.942 4.513 |
| VASP | supercell distorted for a carrier | r2scan+rvv10 | 420 eV | 114 | one point | +1 | −1790.59396 | 1.857 1.909 4.093 4.743 |
| VASP | supercell | pbesol | 300 eV | 114 | one point | +1 | −982.98432 | 2.458 2.478 5.359 5.401 |
| VASP | supercell | pbesol | 300 eV | 114 | one point | +1 | −982.98163 | 2.459 2.478 5.366 5.406 |
| VASP | supercell | hse06 | 420 eV | 114 | one point | +1 | −1143.69450 | 1.065 1.084 5.401 5.441 |
| VASP | supercell | hse06 | 420 eV | 114 | one point |  | −1133.35701 | 0.997 1.006 5.409 5.424 |
| VASP | supercell | hse06 | 420 eV | 114 | one point |  | −1138.75658 | 1.080 3.938 5.433 5.451; 1.073 1.087 5.408 5.460 |
| VASP | supercell | hse06 | 420 eV | 114 | one point |  | −1138.85029 | 1.065 4.087 5.436 5.453; 1.056 1.068 5.439 5.455 |
